# The study of a defect in HSE06 for F1-1: K6CaPbSe4O12F2

Its self-consistent runs, the preliminary ones and those for corrections included. Energies and band edges depend on the cutoff and k-points, and different programs and functionals share no zero. A gap that is reported also takes in k-points off these meshes
| Program | Functional | Cutoff (eV) | Cell | Å³/atom | k-points | Energy (eV) | Band edges on its mesh (eV) | Pressure (GPa) | Largest force (eV/Å) |
| --- | --- | --- | --- | --- | --- | --- | --- | --- | --- |
| Our DFT code | r2scan+rvv10 | 500 | K12Ca2Pb2Se8O24F4 | 16.963 | 7 | −106690.07661 | 4.7019 9.1522 | −0.259 | 0.1814 |
| Our DFT code | r2scan+rvv10 | 500 | K12Ca2Pb2Se8O24F4 | 16.947 | 7 | −106690.08281 | 4.7108 9.1807 | −0.000 | 0.0002 |
| Our DFT code | r2scan+rvv10 | 500 | K12Ca2Pb2Se8O24F4 | 16.947 | 26 | −106690.08264 | 4.7291 9.1747 | 0.000 | 0.0004 |
| Our DFT code | r2scan (the frozen core as stored) | 500 | K12Ca2Pb2Se8O24F4 | 16.947 | 7 | −106725.28829 | 4.7254 9.2301 | 0.894 | 0.0754 |
| Our DFT code | r2scan (the frozen core as stored) | 500 | K12Ca2Pb2Se8O24F4 | 16.947 | 26 | −106725.28812 | 4.7434 9.2237 | 0.894 | 0.0754 |
| Our DFT code | r2scan (the frozen core as stored) | 500 | K12Ca2Pb2Se8O24F4 | 16.947 | 26 | −106725.28812 | 4.7434 9.2237 |  |  |
| Our DFT code | hse06 (the frozen core as stored) | 500 | K12Ca2Pb2Se8O24F4 | 16.947 | 4 | −106544.15129 | 4.1851 9.5242 |  |  |
| Our DFT code | r2scan (the frozen core as stored) | 500 | K12Ca2Pb2Se8O24F4 | 16.947 | 14 | −106725.28808 | 4.7510 9.2461 | 0.894 | 0.0754 |
| VASP | r2scan | 420 | K12Ca2Pb2Se8O24F4 | 16.947 | 14 | −563.11159 |  | 0.152 | 0.2540 |
| VASP | r2scan+rvv10 | 420 | K12Ca2Pb2Se8O24F4 | 16.947 | 14 | −552.25432 |  | −0.688 | 0.3265 |
| Our DFT code | r2scan | 500 | K12Ca2Pb2Se8O24F4 | 16.947 | 7 | −106725.26359 | 4.7281 9.2327 | 0.919 | 0.0647 |
| Our DFT code | r2scan | 500 | K12Ca2Pb2Se8O24F4 | 16.947 | 26 | −106725.26342 | 4.7462 9.2264 | 0.919 | 0.0647 |
| Our DFT code | r2scan | 500 | K12Ca2Pb2Se8O24F4 | 16.947 | 7 | −106725.26359 | 4.7281 9.2327 |  |  |

Its other runs
| Program | Run | Functional | Cutoff or basis | Atoms | k-mesh | Charge | Energy (eV) | Levels round the gap (eV) |
| --- | --- | --- | --- | --- | --- | --- | --- | --- |
| VASP | supercell | pbesol | 420 eV | 104 | one point |  | −555.69755 | −0.456 −0.401 3.529 3.619 |
| VASP | supercell | pbesol | 420 eV | 104 | one point | -1 | −552.85971 | −0.549 −0.490 3.404 3.591 |
| VASP | supercell | pbesol | 420 eV | 104 | one point | -1 | −552.85862 | −0.553 −0.490 3.400 3.585 |
| VASP | supercell | pbesol | 420 eV | 104 | one point | +1 | −552.85122 | −0.532 −0.449 0.641 3.311 |
| VASP | supercell | pbesol | 420 eV | 104 | one point | +1 | −552.84951 | −0.545 −0.441 0.639 3.308 |
| VASP | supercell | pbesol | 420 eV | 104 | one point | +1 | −550.97839 | −0.466 −0.223 0.655 3.258 |
| VASP | supercell | pbesol | 420 eV | 104 | one point |  | −552.48946 | −0.476 −0.451 3.420 3.546; −0.544 −0.471 −0.272 3.455 |
| VASP | supercell | pbesol | 420 eV | 104 | one point |  | −552.68650 | −0.513 −0.288 3.406 3.499; −0.573 −0.511 0.032 3.417 |
| VASP | supercell | pbesol | 420 eV | 104 | one point |  | −552.50872 | −0.481 −0.364 3.427 3.542; −0.550 −0.479 −0.119 3.454 |
| VASP | supercell | r2scan+rvv10 | 420 eV | 104 | one point |  | −1104.62357 | −0.641 −0.572 3.892 3.990 |
| VASP | supercell | r2scan+rvv10 | 420 eV | 104 | one point | -1 | −1054.60699 | −0.666 −0.617 3.708 3.938 |
| VASP | supercell | r2scan+rvv10 | 420 eV | 104 | one point | +1 | −1054.36965 | −0.641 −0.607 0.799 3.642 |
| VASP | supercell | r2scan+rvv10 | 420 eV | 104 | one point |  | −1054.30483 | −0.653 −0.611 3.707 3.805; −0.709 −0.650 −0.026 3.721 |
